# Thermoelectric transport: Np5Ge4F28, polymorph F2

The nominal charges in Np5Ge4F28 are Np +4, Ge +2 and F -1.

Conditions
Spin–orbit coupling is left out, though it's strong in the open f shell of Np. So the moments are of spin alone, and wherever f states carry the current these values may be off by far more than their error bars.
These Seebeck coefficients rest on bands from one start, whose filling of the open shells may not be the lowest, so they're less sure than their bars.

Seebeck coefficient from the bands alone at 300 K, by net doping, for F2-1 with a gap of 3.37 eV, in μV/K (VASP, r²SCAN+U without spin–orbit coupling; BoltzTraP2; ± is the largest change with a tenth of the k-points left out)
| State | Carriers | 10¹⁸ per cm³ | 10¹⁹ | 10²⁰ | 10¹⁹, with the rate following the density of states |
| --- | --- | --- | --- | --- | --- |
| F2-1 | holes (too heavy for band transport) | +676 | +478 ± 2 | +279 | +437 |

Flat bands
The electrons of F2-1 have a mass over 30, so a band's Seebeck coefficient doesn't apply to them.

Spins
U − J is 5.3 eV on Np f, as fixed by matching HSE06's gap in this compound. The moments were started opposed, as in the lowest of the calculated orders, and the cell ended with 9.0 μB. That state is kept at every temperature. That parts the two spins' edges by 18 meV for holes and 25 meV for electrons. Once heat disorders the moments both spins would count alike, which can double a band's effective density of states and add up to (k/e) ln 2 to the size of its Seebeck coefficient.

No power factor or zT
Neither is given for holes and electrons, since their scattering wasn't calculated.
